# A pull to the peak of the stress for S2: SbWS4F

Its self-consistent runs, the preliminary ones and those for corrections included. Energies and band edges depend on the cutoff and k-points, and different programs and functionals share no zero. A gap that is reported also takes in k-points off these meshes
| Program | Functional | Cutoff (eV) | Cell | Å³/atom | k-points | Energy (eV) | Band edges on its mesh (eV) | Pressure (GPa) | Largest force (eV/Å) |
| --- | --- | --- | --- | --- | --- | --- | --- | --- | --- |
| Our DFT code | r2scan+rvv10 | 500 | W6Sb6S24F6 | 21.677 | 7 | −127952.15935 | 6.5908 8.3623 | 0.000 | 0.0025 |
| Our DFT code | r2scan+rvv10 | 500 | W6Sb6S24F6 | 21.677 | 26 | −127952.15863 | 6.6005 8.3624 | −0.000 | 0.0085 |
| Our DFT code | r2scan+rvv10 | 500 | W6Sb6S24F6 | 21.772 | 11 | −127952.11913 | 6.5354 8.2538 | −0.289 | 0.0018 |
| Our DFT code | r2scan+rvv10 | 500 | W6Sb6S24F6 | 21.990 | 11 | −127952.09748 | 6.4094 8.0546 | −0.743 | 0.0018 |
| Our DFT code | r2scan+rvv10 | 500 | W6Sb6S24F6 | 21.990 | 11 | −127952.11548 | 6.4059 8.1236 | −0.446 | 0.0017 |
| Our DFT code | r2scan+rvv10 | 500 | W6Sb6S24F6 | 21.770 | 11 | −127952.11213 | 6.5425 8.2168 | −0.439 | 0.0013 |
| Our DFT code | r2scan+rvv10 | 500 | W6Sb6S24F6 | 21.770 | 11 | −127952.11385 | 6.5390 8.2550 | −0.289 | 0.0016 |
| Our DFT code | r2scan+rvv10 | 500 | W6Sb6S24F6 | 21.770 | 11 | −127952.10126 | 6.5322 8.2579 | −0.317 | 0.0011 |
| Our DFT code | r2scan+rvv10 | 500 | W6Sb6S24F6 | 21.831 | 11 | −127952.11971 | 6.4994 8.2136 | −0.354 | 0.0016 |
| Our DFT code | r2scan+rvv10 | 500 | W6Sb6S24F6 | 22.286 | 11 | −127951.68927 | 6.2947 7.7809 | −1.327 | 0.0013 |
| Our DFT code | r2scan+rvv10 | 500 | W6Sb6S24F6 | 22.273 | 11 | −127951.68956 | 6.3018 7.7897 | −1.310 | 0.0019 |
| Our DFT code | r2scan+rvv10 | 500 | W6Sb6S24F6 | 22.845 | 11 | −127950.46611 | 6.0904 7.2713 | −2.247 | 0.0105 |
| Our DFT code | r2scan+rvv10 | 500 | W6Sb6S24F6 | 22.858 | 11 | −127950.46673 | 6.0885 7.2572 | −2.296 | 0.0121 |
| Our DFT code | r2scan+rvv10 | 500 | W6Sb6S24F6 | 23.423 | 11 | −127948.70447 | 5.8298 6.7800 | −3.006 | 0.0126 |
| Our DFT code | r2scan+rvv10 | 500 | W6Sb6S24F6 | 23.423 | 22 | −127948.70486 | 5.8299 6.7653 | −3.006 | 0.0126 |
| Our DFT code | r2scan+rvv10 | 500 | W6Sb6S24F6 | 23.399 | 22 | −127948.70613 | 5.8461 6.7731 | −3.018 | 0.0085 |
| Our DFT code | r2scan+rvv10 | 500 | W6Sb6S24F6 | 23.919 | 22 | −127946.58318 | 5.5514 6.3219 | −3.543 | 0.0088 |
| Our DFT code | r2scan+rvv10 | 500 | W6Sb6S24F6 | 23.835 | 22 | −127946.58446 | 5.5910 6.3623 | −3.506 | 0.0068 |
| Our DFT code | r2scan+rvv10 | 500 | W6Sb6S24F6 | 24.245 | 22 | −127944.24746 | 5.3094 6.0031 | −3.867 | 0.0103 |
| Our DFT code | r2scan+rvv10 | 500 | W6Sb6S24F6 | 24.043 | 22 | −127944.25244 | 5.3988 6.0901 | −3.812 | 0.0102 |
| Our DFT code | r2scan+rvv10 | 500 | W6Sb6S24F6 | 24.211 | 22 | −127941.79706 | 5.2941 5.8976 | −3.947 | 0.0062 |
| Our DFT code | r2scan+rvv10 | 500 | W6Sb6S24F6 | 24.294 | 22 | −127941.80172 | 5.2487 5.8567 | −4.044 | 0.0082 |
| Our DFT code | r2scan+rvv10 | 500 | W6Sb6S24F6 | 24.241 | 22 | −127941.80244 | 5.2730 5.8800 | −4.042 | 0.0083 |
| Our DFT code | r2scan+rvv10 | 500 | W6Sb6S24F6 | 24.404 | 22 | −127940.94677 |  | −1.955 | 0.0051 |
| Our DFT code | r2scan+rvv10 | 500 | W6Sb6S24F6 | 24.883 | 22 | −127940.99771 |  | −2.367 | 0.0066 |
| Our DFT code | r2scan+rvv10 | 500 | W6Sb6S24F6 | 24.918 | 22 | −127941.01053 |  | −2.426 | 0.0089 |
| Our DFT code | r2scan+rvv10 | 500 | W6Sb6S24F6 | 24.877 | 22 | −127941.01296 |  | −2.390 | 0.0107 |
| Our DFT code | r2scan+rvv10 | 500 | W6Sb6S24F6 | 24.146 | 22 | −127943.03748 | 5.3326 5.9748 | −3.956 | 0.0098 |
| Our DFT code | r2scan+rvv10 | 500 | W6Sb6S24F6 | 24.327 | 22 | −127940.55735 | 5.2174 5.8123 | −4.053 | 0.0077 |
| Our DFT code | r2scan+rvv10 | 500 | W6Sb6S24F6 | 24.367 | 22 | −127941.30625 |  | −1.904 | 0.0054 |
| Our DFT code | r2scan+rvv10 | 500 | W6Sb6S24F6 | 24.367 | 50 | −127941.30663 |  | −1.905 | 0.0054 |
| Our DFT code | r2scan+rvv10 | 500 | W6Sb6S24F6 | 24.769 | 50 | −127941.35317 |  | −2.269 | 0.0077 |
| Our DFT code | r2scan+rvv10 | 500 | W6Sb6S24F6 | 24.849 | 50 | −127941.36611 |  | −2.354 | 0.0075 |
| Our DFT code | r2scan+rvv10 | 500 | W6Sb6S24F6 | 24.798 | 50 | −127941.36817 |  | −2.313 | 0.0074 |
| Our DFT code | r2scan+rvv10 | 500 | W6Sb6S24F6 | 24.766 | 50 | −127941.36810 |  | −2.276 | 0.0042 |
